# A search for the whole electrode reaction for F1-1: KRbV3AgO9

Its self-consistent runs, the preliminary ones and those for corrections included. Energies and band edges depend on the cutoff and k-points, and different programs and functionals share no zero
| Program | Functional | Cutoff (eV) | Cell | Å³/atom | k-points | Energy (eV) | Pressure (GPa) | Largest force (eV/Å) |
| --- | --- | --- | --- | --- | --- | --- | --- | --- |
| VASP | r2scan+rvv10 (spin) | 500 | Rb4V4O12 | 17.173 | 8 | −247.30360 |  | 0.6226 |
| VASP | r2scan+rvv10 | 600 | Rb4V4O12 | 16.701 | 5 | −247.43770 | −0.048 | 0.0117 |
| VASP | r2scan+rvv10 | 600 | Rb4V4O12 | 16.701 | 22 | −247.43784 | −0.063 | 0.0124 |
| VASP | r2scan+rvv10 (spin) | 500 | K2V4Ag2O12 | 14.978 | 9 | −230.82541 |  | 0.5383 |
| VASP | r2scan+rvv10 | 600 | K2V4Ag2O12 | 14.632 | 6 | −231.00874 | −0.023 | 0.0304 |
| VASP | r2scan+rvv10 | 600 | K2V4Ag2O12 | 14.632 | 24 | −231.00837 | −0.032 | 0.0303 |
| VASP | r2scan+rvv10 (spin) | 500 | V2Ag6O8 | 14.434 | 9 | −210.65003 |  | 0.3415 |
| VASP | r2scan+rvv10 | 600 | V2Ag6O8 | 14.088 | 6 | −210.84036 | 0.165 | 0.0288 |
| VASP | r2scan+rvv10 | 600 | V2Ag6O8 | 14.088 | 34 | −210.84067 | 0.189 | 0.0289 |
| VASP | r2scan+rvv10 (spin) | 500 | K4V4O12 | 15.663 | 8 | −216.45927 |  | 0.6091 |
| VASP | r2scan+rvv10 | 600 | K4V4O12 | 15.178 | 6 | −216.59901 | −0.028 | 0.0071 |
| VASP | r2scan+rvv10 | 600 | K4V4O12 | 15.178 | 22 | −216.59818 | −0.029 | 0.0053 |
| VASP | r2scan+rvv10 (spin) | 500 | Rb3V5O14 | 15.825 | 8 | −264.05617 |  | 0.8256 |
| VASP | r2scan+rvv10 | 600 | Rb3V5O14 | 15.190 | 4 | −264.22837 | −0.031 | 0.0129 |
| VASP | r2scan+rvv10 | 600 | Rb3V5O14 | 15.190 | 16 | −264.22981 | −0.004 | 0.0149 |
| VASP | r2scan+rvv10 (spin) | 500 | Li1V1O2 | 8.913 | 28 | −41.71322 |  | 0.2477 |
| VASP | r2scan+rvv10 (spin) | 600 | Li1V1O2 | 8.802 | 28 | −41.74274 | 0.020 | 0.0007 |
| VASP | r2scan+rvv10 (spin) | 600 | Li1V1O2 | 8.802 | 72 | −41.74275 | −0.005 | 0.0007 |
| VASP | r2scan+rvv10 | 500 | Li1V1O2 | 8.802 | 35 | −41.13029 |  | 0.3333 |
| VASP | r2scan+rvv10 (spin) | 500 | Li1V1O2 | 8.802 | 35 | −41.72942 |  | 0.0197 |
| VASP | r2scan+rvv10 (spin) | 500 | Li2V2O4 | 8.802 | 46 | −83.57206 |  | 0.3817 |
| VASP | r2scan+rvv10 (spin) | 500 | Li2V2O4 | 8.802 | 20 | −83.46195 |  | 0.0181 |
| VASP | r2scan+rvv10 (spin) | 500 | Li2V2O4 | 8.802 | 42 | −83.57119 |  | 0.3800 |
| VASP | r2scan+rvv10 (spin) | 500 | Li4V4O8 | 8.802 | 21 | −167.14339 |  | 0.3811 |
| VASP | r2scan+rvv10 (spin) | 600 | Li2V2O4 | 8.705 | 25 | −83.64661 | −0.324 | 0.0221 |
| VASP | r2scan+rvv10 (spin) | 500 | Li6V2O8 | 10.429 | 12 | −143.33519 |  | 0.3984 |
| VASP | r2scan+rvv10 | 600 | Li6V2O8 | 10.380 | 10 | −143.42132 | −0.054 | 0.0225 |
| VASP | r2scan+rvv10 | 600 | Li6V2O8 | 10.380 | 30 | −143.42127 | −0.155 | 0.0227 |
| VASP | r2scan+rvv10 (spin) | 500 | K4Li2V2O8 | 15.086 | 9 | −158.19441 |  | 0.3621 |
| VASP | r2scan+rvv10 | 600 | K4Li2V2O8 | 14.673 | 8 | −158.28474 | −0.007 | 0.0053 |
| VASP | r2scan+rvv10 | 600 | K4Li2V2O8 | 14.673 | 33 | −158.28441 | −0.020 | 0.0059 |
| VASP | r2scan+rvv10 (spin) | 500 | Rb4Li2V2O8 | 16.905 | 10 | −188.87971 |  | 0.3492 |
| VASP | r2scan+rvv10 | 600 | Rb4Li2V2O8 | 16.517 | 8 | −188.95197 | −0.019 | 0.0289 |
| VASP | r2scan+rvv10 | 600 | Rb4Li2V2O8 | 16.517 | 18 | −188.95235 | −0.047 | 0.0198 |
| VASP | r2scan+rvv10 (spin) | 500 | Ag4 | 17.437 | 16 | −75.00154 |  | 0.0000 |
| VASP | r2scan+rvv10 | 600 | Ag4 | 17.011 | 20 | −75.00322 | 0.082 | 0.0000 |
| VASP | r2scan+rvv10 (spin) | 500 | Ag4 | 17.011 | 48 | −74.95907 |  | 0.0000 |
| VASP | r2scan+rvv10 | 500 | Ag4 | 17.011 | 48 | −74.95907 |  | 0.0000 |
| VASP | r2scan+rvv10 | 600 | Ag4 | 17.011 | 148 | −75.04349 | −0.051 | 0.0000 |
